# A search for the first reaction for S2: Ga2Sb5F21

Its self-consistent runs, the preliminary ones and those for corrections included. Energies and band edges depend on the cutoff and k-points, and different programs and functionals share no zero
| Program | Functional | Cutoff (eV) | Cell | Å³/atom | k-points | Energy (eV) | Pressure (GPa) | Largest force (eV/Å) |
| --- | --- | --- | --- | --- | --- | --- | --- | --- |
| VASP | r2scan+rvv10 (spin) | 500 | Ga2F6 | 11.514 | 13 | −62.15331 |  | 0.0477 |
| VASP | r2scan+rvv10 | 600 | Ga2F6 | 11.168 | 10 | −62.16987 | −0.005 | 0.0019 |
| VASP | r2scan+rvv10 | 600 | Ga2F6 | 11.168 | 32 | −62.17034 | −0.068 | 0.0022 |
| VASP | r2scan+rvv10 (spin) | 500 | Sb2F6 | 16.070 | 14 | −87.51770 |  | 0.1618 |
| VASP | r2scan+rvv10 | 600 | Sb2F6 | 15.510 | 12 | −87.50098 | 0.102 | 0.0138 |
| VASP | r2scan+rvv10 | 600 | Sb2F6 | 15.510 | 40 | −87.50166 | 0.023 | 0.0176 |
| VASP | r2scan+rvv10 | 600 | O1H2 | 650.000 | 1 | −15.06425 | −0.002 | 0.0013 |
| VASP | r2scan+rvv10 | 600 | O1H2 | 650.000 | 1 | −15.06426 | −0.002 | 0.0012 |
| VASP | r2scan+rvv10 (spin) | 500 | H24O12 | 7.553 | 6 | −189.25167 |  | 0.1471 |
| VASP | r2scan+rvv10 | 600 | H24O12 | 7.623 | 6 | −189.36404 | 0.038 | 0.0119 |
| VASP | r2scan+rvv10 | 600 | H24O12 | 7.623 | 16 | −189.36406 | −0.232 | 0.0119 |
| VASP | r2scan+rvv10 (spin) | 500 | H24O12 | 7.799 | 6 | −189.14530 |  | 0.1302 |
| VASP | r2scan+rvv10 | 600 | H24O12 | 7.701 | 6 | −189.29031 | 0.011 | 0.0062 |
| VASP | r2scan+rvv10 | 600 | H24O12 | 7.701 | 18 | −189.29003 | −0.193 | 0.0065 |
| VASP | r2scan+rvv10 (spin) | 500 | H8O4 | 6.227 | 12 | −63.04217 |  | 0.1829 |
| VASP | r2scan+rvv10 | 600 | H8O4 | 6.065 | 12 | −63.09342 | 0.128 | 0.0228 |
| VASP | r2scan+rvv10 | 600 | H8O4 | 6.065 | 40 | −63.09322 | −0.156 | 0.0229 |
| VASP | r2scan+rvv10 (spin) | 500 | Ga1H6O3F3 | 9.416 | 12 | −78.68268 |  | 0.1227 |
| VASP | r2scan+rvv10 | 600 | Ga1H6O3F3 | 8.629 | 8 | −78.77057 | −0.096 | 0.0171 |
| VASP | r2scan+rvv10 | 600 | Ga1H6O3F3 | 8.616 | 12 | −78.77026 | −0.034 | 0.0064 |
| VASP | r2scan+rvv10 | 600 | Ga1H6O3F3 | 8.616 | 28 | −78.77075 | −0.177 | 0.0065 |
| VASP | r2scan+rvv10 (spin) | 500 | Ga2H24O10F10 | 8.586 | 6 | −259.77053 |  | 0.1450 |
| VASP | r2scan+rvv10 | 600 | Ga2H24O10F10 | 8.312 | 5 | −259.89901 | 0.015 | 0.0324 |
| VASP | r2scan+rvv10 | 600 | Ga2H24O10F10 | 8.312 | 21 | −259.89759 | −0.177 | 0.0272 |
| VASP | r2scan+rvv10 (spin) | 500 | Ga2O2H2F4 | 8.969 | 21 | −74.21984 |  | 0.0737 |
| VASP | r2scan+rvv10 | 600 | Ga2O2H2F4 | 8.999 | 13 | −74.23271 | −0.112 | 0.0061 |
| VASP | r2scan+rvv10 | 600 | Ga2O2H2F4 | 8.999 | 72 | −74.23339 | −0.152 | 0.0060 |
